# A swap for GeRh7: GeRh8Au3

Its self-consistent runs, the preliminary ones and those for corrections included. Energies and band edges depend on the program, functional, cutoff and k-points
| Program | Functional | Cutoff (eV) | Cell | Å³/atom | k-points | Energy (eV) | Pressure (GPa) | Largest force (eV/Å) |
| --- | --- | --- | --- | --- | --- | --- | --- | --- |
| Our DFT code | r2scan+rvv10 | 500 | Rh7Ge1 | 13.605 | 10 | −49198.90248 | −0.248 | 0.0000 |
| Our DFT code | r2scan+rvv10 | 500 | Rh7Ge1 | 13.628 | 20 | −49198.68050 | −0.004 | 0.0000 |
| Our DFT code | r2scan+rvv10 | 500 | Rh7Ge1 | 13.628 | 35 | −49198.76856 | −0.354 | 0.0000 |
| Our DFT code | r2scan+rvv10 | 500 | Rh42Ge6 | 13.628 | 10 | −295192.06062 | −0.109 | 0.0076 |
| Our DFT code | r2scan+rvv10 (spin) | 500 | Rh42Ge6 | 13.628 | 10 | −295192.06062 | −0.109 | 0.0076 |
| Our DFT code | r2scan+rvv10 | 500 | Rh42Ge6 | 13.628 | 14 | −295191.96399 | −0.133 | 0.0066 |
| Our DFT code | r2scan+rvv10 (spin) | 500 | Rh42Ge6 | 13.628 | 14 | −295191.96399 | −0.133 | 0.0066 |
| Our DFT code | r2scan+rvv10 | 500 | Rh7Ge1 | 13.628 | 722 | −49198.75705 | −0.245 | 0.0000 |
| Our DFT code | r2scan+rvv10 | 500 | Rh7Ge1 | 13.628 | 22 | −49198.76984 |  |  |
| Our DFT code | r2scan+rvv10 | 500 | Rh7Ge1 | 13.628 | 50 | −49198.75404 | −0.290 | 0.0000 |
| Our DFT code | r2scan+rvv10 | 500 | Rh42Ge6 | 13.628 | 77 | −295192.04109 | −0.088 | 0.0444 |
| Our DFT code | r2scan+rvv10 | 500 | Rh42Ge6 | 13.628 | 122 | −295191.93300 | −0.093 | 0.0427 |
| Our DFT code | r2scan+rvv10 | 500 | Rh42Ge6 | 13.628 | 10 | −295192.52418 | −0.289 | 0.0105 |
